# A search under pressure: CsAl3HgH12

DFT here is VASP in r²SCAN+rVV10.

S69 at 5 GPa, as DFT relaxed it:
P-1; a 5.686, b 7.703, c 8.154, α 80.1, β 79.4, γ 86.7
Cs 2i 0.323 0.302 0.526
Al 2i 0.721 0.121 0.131
Al 2i 0.247 0.253 0.998
Al 2i 0.229 0.620 0.129
Hg 2i 0.191 0.942 0.366
H 2i 0.696 0.352 0.090
H 2i 0.130 0.611 0.688
H 2i 0.646 0.089 0.335
H 2i 0.432 0.114 0.099
H 2i 0.018 0.149 0.134
H 2i 0.251 0.395 0.138
H 2i 0.247 0.104 0.864
H 2i 0.798 0.152 0.913
H 2i 0.148 0.672 0.605
H 2i 0.165 0.603 0.334
H 2i 0.931 0.611 0.115
H 2i 0.527 0.639 0.142
Cs has 12 H at 2.76–3.21 Å; Al has 6 H at 1.62–1.76 Å; Hg has 7 H at 2.49–2.84 Å; H–H contacts of 0.75 Å.

VASP's OSZICAR for S69 at 5 GPa, and the stress from its OUTCAR, to which the script adds a correction for the finite basis (the Pulay stress):
       N       E                     dE             d eps       ncg     rms          rms(c)
DAV:   1    -0.274854334186E+03   -0.27485E+03   -0.34201E+00  4240   0.101E+01    0.426E+00
DAV:   2    -0.274836060031E+03    0.18274E-01   -0.20882E-01  5488   0.329E+00    0.327E+00
DAV:   3    -0.274834110719E+03    0.19493E-02   -0.94454E-02  5432   0.213E+00    0.877E-01
DAV:   4    -0.274832167912E+03    0.19428E-02   -0.25394E-02  5256   0.140E+00    0.655E-01
DAV:   5    -0.274832865990E+03   -0.69808E-03   -0.32456E-03  5392   0.275E-01    0.124E-01
DAV:   6    -0.274832696479E+03    0.16951E-03   -0.91545E-04  5464   0.306E-01    0.112E-01
DAV:   7    -0.274832774664E+03   -0.78185E-04   -0.11077E-04  5096   0.670E-02    0.400E-02
DAV:   8    -0.274832747849E+03    0.26815E-04   -0.13363E-05  2736   0.143E-02    0.133E-02
DAV:   9    -0.274832750213E+03   -0.23646E-05   -0.14677E-06  2384   0.910E-03
   1 F= -.27483275E+03 E0= -.27483275E+03  d E =-.655913E-77
  in kB      46.94398    46.19641    46.76539    -0.17267    -0.54802    -0.11682
  external pressure =       46.64 kB  Pullay stress =        0.00 kB

S1 at 5 GPa, as DFT relaxed it:
P1; a 5.588, b 7.467, c 8.757, α 80.8, β 89.4, γ 88.7
Cs 0.996 0.988 0.532
Cs 0.497 0.456 0.533
Al 0.498 0.812 0.795
Al 0.000 0.053 0.039
Al 0.999 0.681 0.917
Al 0.998 0.315 0.800
Al 0.499 0.554 0.039
Al 0.499 0.182 0.920
Hg 0.997 0.640 0.311
Hg 0.503 0.887 0.287
H 0.516 0.578 0.836
H 0.213 0.310 0.296
H 0.511 0.825 0.606
H 0.987 0.023 0.224
H 0.195 0.799 0.795
H 0.800 0.822 0.812
H 0.976 0.545 0.779
H 0.303 0.061 0.034
H 0.701 0.040 0.016
H 0.024 0.826 0.042
H 0.481 0.789 0.993
H 0.280 0.223 0.289
H 0.016 0.082 0.835
H 0.793 0.318 0.301
H 0.300 0.323 0.816
H 0.484 0.553 0.223
H 0.007 0.334 0.609
H 0.696 0.301 0.801
H 0.479 0.046 0.777
H 0.803 0.564 0.037
H 0.198 0.542 0.019
H 0.519 0.324 0.052
H 0.982 0.287 0.000
H 0.730 0.235 0.287
Cs has 11 H at 2.67–3.22 Å; Al has 6 H at 1.60–1.76 Å; Hg has 7 or 9 H at 2.53–3.06 Å; H–H contacts of 0.75 Å.

VASP's OSZICAR for S1 at 5 GPa, and the stress from its OUTCAR, to which the script adds a correction for the finite basis (the Pulay stress):
       N       E                     dE             d eps       ncg     rms          rms(c)
DAV:   1    -0.275089453991E+03   -0.27509E+03   -0.34195E+00  4128   0.969E+00    0.427E+00
DAV:   2    -0.275075587011E+03    0.13867E-01   -0.22252E-01  5608   0.295E+00    0.331E+00
DAV:   3    -0.275072808139E+03    0.27789E-02   -0.97156E-02  5392   0.225E+00    0.676E-01
DAV:   4    -0.275070287837E+03    0.25203E-02   -0.29530E-02  5160   0.134E+00    0.616E-01
DAV:   5    -0.275070655986E+03   -0.36815E-03   -0.32512E-03  5248   0.293E-01    0.176E-01
DAV:   6    -0.275070624221E+03    0.31766E-04   -0.77352E-04  5344   0.249E-01    0.162E-01
DAV:   7    -0.275070677594E+03   -0.53374E-04   -0.11227E-04  5304   0.747E-02    0.476E-02
DAV:   8    -0.275070655057E+03    0.22537E-04   -0.17784E-05  3112   0.209E-02    0.230E-02
DAV:   9    -0.275070655725E+03   -0.66802E-06   -0.42270E-06  2368   0.113E-02
   1 F= -.27507066E+03 E0= -.27507066E+03  d E =-.100604E-35
  in kB      46.17171    45.77605    46.77696    -0.08202    -0.12334    -0.04106
  external pressure =       46.24 kB  Pullay stress =        0.00 kB

S3 at 5 GPa, as DFT relaxed it:
Cm; a 18.023, b 5.620, c 7.475, α 90.0, β 108.9, γ 90.0
Cs 2a 0.253 0.000 0.467
Cs 2a 0.368 0.000 0.056
Al 2a 0.122 0.500 0.448
Al 2a 0.059 0.000 0.515
Al 2a 0.002 0.000 0.072
Al 2a 0.125 0.000 0.954
Al 2a 0.065 0.500 0.010
Al 2a 0.000 0.500 0.569
Hg 2a 0.344 0.500 0.331
Hg 2a 0.245 0.500 0.895
H 2a 0.219 0.500 0.533
H 4b 0.373 0.684 0.745
H 4b 0.009 0.698 0.076
H 4b 0.392 0.763 0.692
H 2a 0.102 0.500 0.658
H 2a 0.020 0.500 0.357
H 4b 0.116 0.199 0.449
H 2a 0.132 0.500 0.229
H 2a 0.405 0.000 0.465
H 2a 0.407 0.500 0.996
H 2a 0.219 0.000 0.062
H 4b 0.004 0.198 0.578
H 2a 0.104 0.000 0.165
H 2a 0.022 0.000 0.863
H 4b 0.120 0.699 0.944
H 2a 0.132 0.000 0.731
H 2a 0.495 0.500 0.294
H 2a 0.495 0.000 0.792
Cs has 11 H at 2.67–3.18 Å; Al has 6 H at 1.63–1.75 Å; Hg has 7 or 11 H at 2.59–3.14 Å; H–H contacts of 0.75 Å.

VASP's OSZICAR for S3 at 5 GPa, and the stress from its OUTCAR, to which the script adds a correction for the finite basis (the Pulay stress):
       N       E                     dE             d eps       ncg     rms          rms(c)
DAV:   1    -0.274993853109E+03   -0.27499E+03   -0.34294E+00  6800   0.986E+00    0.429E+00
DAV:   2    -0.274979570852E+03    0.14282E-01   -0.21629E-01  8920   0.296E+00    0.333E+00
DAV:   3    -0.274978538010E+03    0.10328E-02   -0.94037E-02  8520   0.208E+00    0.693E-01
DAV:   4    -0.274975914482E+03    0.26235E-02   -0.25593E-02  8232   0.131E+00    0.619E-01
DAV:   5    -0.274976424556E+03   -0.51007E-03   -0.28044E-03  8400   0.254E-01    0.133E-01
DAV:   6    -0.274976338293E+03    0.86263E-04   -0.81224E-04  8472   0.256E-01    0.142E-01
DAV:   7    -0.274976394460E+03   -0.56167E-04   -0.86298E-05  8320   0.672E-02    0.407E-02
DAV:   8    -0.274976373410E+03    0.21050E-04   -0.13245E-05  4376   0.175E-02    0.235E-02
DAV:   9    -0.274976374378E+03   -0.96870E-06   -0.27726E-06  3712   0.104E-02
   1 F= -.27497637E+03 E0= -.27497637E+03  d E =-.183210E-75
  in kB      47.12328    47.01727    46.09245     0.00000    -0.00000    -0.04209
  external pressure =       46.74 kB  Pullay stress =        0.00 kB

Hg at 5 GPa, as DFT relaxed it:
I4/mmm; a 4.020, b 4.020, c 2.773, α 90.0, β 90.0, γ 90.0
Hg 2a 0.000 0.000 0.000
Hg has 10 neighbours at 2.77–3.16 Å.

VASP's OSZICAR for Hg at 5 GPa, and the stress from its OUTCAR, to which the script adds a correction for the finite basis (the Pulay stress):
       N       E                     dE             d eps       ncg     rms          rms(c)
DAV:   1    -0.486532133691E+02   -0.48653E+02   -0.28349E-01 32802   0.932E+00    0.148E+00
DAV:   2    -0.486358696640E+02    0.17344E-01   -0.31898E-02 37306   0.319E+00    0.977E-01
DAV:   3    -0.486351861969E+02    0.68347E-03   -0.33728E-03 36629   0.666E-01    0.412E-01
DAV:   4    -0.486350298703E+02    0.15633E-03   -0.22171E-04 30127   0.269E-01    0.900E-02
DAV:   5    -0.486350123912E+02    0.17479E-04   -0.20061E-05 33913   0.454E-02    0.153E-02
DAV:   6    -0.486350140463E+02   -0.16551E-05   -0.11245E-06 29760   0.806E-03    0.726E-03
DAV:   7    -0.486350156329E+02   -0.15866E-05   -0.26309E-07 22802   0.489E-03    0.194E-03
DAV:   8    -0.486350158104E+02   -0.17743E-06   -0.18067E-08 18321   0.190E-03
   1 F= -.48635016E+02 E0= -.48634318E+02  d E =-.139661E-02
  in kB      32.78598    32.78598    75.00724     0.00000     0.00000     0.00000
  external pressure =       46.86 kB  Pullay stress =        0.00 kB

CsAlH4 at 5 GPa, as DFT relaxed it:
P4/mmm; a 3.624, b 3.624, c 5.408, α 90.0, β 90.0, γ 90.0
Cs 1c 0.500 0.500 0.000
Al 1b 0.000 0.000 0.500
H 2g 0.000 0.000 0.799
H 2e 0.500 0.000 0.500
Cs has 16 H at 2.78–3.26 Å; Al has 6 H at 1.61–1.81 Å.

VASP's OSZICAR for CsAlH4 at 5 GPa, and the stress from its OUTCAR, to which the script adds a correction for the finite basis (the Pulay stress):
       N       E                     dE             d eps       ncg     rms          rms(c)
DAV:   1    -0.480655927667E+02   -0.48066E+02   -0.69914E-01  2048   0.302E+00    0.209E+00
DAV:   2    -0.480672635482E+02   -0.16708E-02   -0.19277E-02  2656   0.633E-01    0.159E+00
DAV:   3    -0.480671493746E+02    0.11417E-03   -0.43350E-03  2336   0.229E-01    0.239E-01
DAV:   4    -0.480671971354E+02   -0.47761E-04   -0.27207E-04  2352   0.654E-02    0.165E-01
DAV:   5    -0.480672239198E+02   -0.26784E-04   -0.33226E-05  2512   0.207E-02    0.655E-03
DAV:   6    -0.480672216215E+02    0.22983E-05   -0.36990E-06  2288   0.753E-03    0.840E-03
DAV:   7    -0.480672205199E+02    0.11016E-05   -0.80114E-07  1840   0.318E-03
   1 F= -.48067221E+02 E0= -.48067221E+02  d E =-.238925E-11
  in kB      47.81001    47.81001    46.71279     0.00000     0.00000    -0.00000
  external pressure =       47.44 kB  Pullay stress =        0.00 kB

AlH3 at 5 GPa, as DFT relaxed it:
R-3c; a 4.208, b 4.208, c 11.543, α 90.0, β 90.0, γ 120.0
Al 6b 0.333 0.667 0.167
H 18e 0.658 0.658 0.250
Al has 6 H at 1.69 Å.

VASP's OSZICAR for AlH3 at 5 GPa, and the stress from its OUTCAR, to which the script adds a correction for the finite basis (the Pulay stress):
       N       E                     dE             d eps       ncg     rms          rms(c)
DAV:   1    -0.343550827491E+02   -0.34355E+02   -0.68194E-01  7244   0.426E+00    0.229E+00
DAV:   2    -0.343583146236E+02   -0.32319E-02   -0.30763E-02  8352   0.916E-01    0.191E+00
DAV:   3    -0.343600957227E+02   -0.17811E-02   -0.19513E-02  7732   0.708E-01    0.142E+00
DAV:   4    -0.343575804323E+02    0.25153E-02   -0.44681E-03  7588   0.328E-01    0.267E-01
DAV:   5    -0.343576364852E+02   -0.56053E-04   -0.11287E-04  8128   0.545E-02    0.712E-02
DAV:   6    -0.343576736105E+02   -0.37125E-04   -0.26633E-06  7232   0.103E-02    0.108E-02
DAV:   7    -0.343576738903E+02   -0.27979E-06   -0.72527E-08  4632   0.142E-03
   1 F= -.34357674E+02 E0= -.34357674E+02  d E =-.153080E-27
  in kB      44.67227    44.67227    46.10678    -0.00000    -0.00000    -0.00000
  external pressure =       45.15 kB  Pullay stress =        0.00 kB

H at 5 GPa, as DFT relaxed it:
Cmce; a 3.667, b 3.611, c 3.652, α 90.0, β 90.0, γ 90.0
H 8f 0.500 0.073 0.571
H–H contacts of 0.74 Å.

VASP's OSZICAR for H at 5 GPa, and the stress from its OUTCAR, to which the script adds a correction for the finite basis (the Pulay stress):
       N       E                     dE             d eps       ncg     rms          rms(c)
DAV:   1    -0.134793474027E+02   -0.13479E+02   -0.11375E-01  7864   0.167E+00    0.111E-01
DAV:   2    -0.134797351987E+02   -0.38780E-03   -0.72307E-04 10840   0.145E-01    0.697E-02
DAV:   3    -0.134798460841E+02   -0.11089E-03   -0.11036E-04  8096   0.649E-02    0.383E-03
DAV:   4    -0.134798465986E+02   -0.51442E-06   -0.15255E-07 10840   0.203E-03    0.240E-03
DAV:   5    -0.134798472146E+02   -0.61601E-06   -0.36179E-07  8248   0.323E-03
   1 F= -.13479847E+02 E0= -.13479847E+02  d E =-.415199E-16
  in kB      42.08720    42.48617    42.55394     0.00000     0.00000     0.00000
  external pressure =       42.38 kB  Pullay stress =        0.00 kB
